# A search for the easiest sulfiding for F2-1: CrGaPRu3O9

Its self-consistent runs, the preliminary ones and those for corrections included. Energies and band edges depend on the cutoff and k-points, and different programs and functionals share no zero
| Program | Functional | Cutoff (eV) | Cell | Å³/atom | k-points | Energy (eV) | Pressure (GPa) | Largest force (eV/Å) |
| --- | --- | --- | --- | --- | --- | --- | --- | --- |
| VASP | r2scan+rvv10 (spin) | 500 | Cr4O6 | 9.773 | 13 | −125.14555 |  | 0.0436 |
| VASP | r2scan+rvv10 (spin) | 600 | Cr4O6 | 9.686 | 10 | −125.20748 | 0.102 | 0.0005 |
| VASP | r2scan+rvv10 | 500 | Cr4O6 | 9.686 | 13 | −117.00098 |  | 1.2994 |
| VASP | r2scan+rvv10 (spin) | 500 | Cr4O6 | 9.686 | 13 | −125.14691 |  | 0.0029 |
| VASP | r2scan+rvv10 (spin) | 500 | Cr4O6 | 9.686 | 13 | −125.13954 |  | 0.4577 |
| VASP | r2scan+rvv10 (spin) | 500 | Cr4O6 | 9.686 | 13 | −125.25606 |  | 0.2017 |
| VASP | r2scan+rvv10 (spin) | 500 | Cr4O6 | 9.686 | 13 | −125.39213 |  | 0.3998 |
| VASP | r2scan+rvv10 (spin) | 500 | Cr8O12 | 9.686 | 16 | −250.62409 |  | 0.5019 |
| VASP | r2scan+rvv10 (spin) | 600 | Cr4O6 | 9.569 | 10 | −125.51719 | 0.011 | 0.0075 |
| VASP | r2scan+rvv10 (spin) | 600 | Cr8O12 | 9.587 | 8 | −250.88161 | 0.012 | 0.0080 |
| VASP | r2scan+rvv10 (spin) | 500 | Ru2O4 | 10.396 | 15 | −80.16348 |  | 0.1386 |
| VASP | r2scan+rvv10 | 600 | Ru2O4 | 10.327 | 24 | −80.19025 | −0.016 | 0.0177 |
| VASP | r2scan+rvv10 (spin) | 500 | Ru2O4 | 10.327 | 33 | −80.16431 |  | 0.0301 |
| VASP | r2scan+rvv10 | 500 | Ru2O4 | 10.327 | 33 | −80.16432 |  | 0.0307 |
| VASP | r2scan+rvv10 (spin) | 500 | Ru2O4 | 10.327 | 33 | −80.23112 |  | 0.1119 |
| VASP | r2scan+rvv10 (spin) | 500 | Ru4O8 | 10.327 | 18 | −160.34612 |  | 0.3555 |
| VASP | r2scan+rvv10 (spin) | 500 | Ru4O8 | 10.327 | 32 | −160.32042 |  | 0.1981 |
| VASP | r2scan+rvv10 (spin) | 500 | Ru4O8 | 10.327 | 17 | −160.34829 |  | 0.3840 |
| VASP | r2scan+rvv10 (spin) | 600 | Ru4O8 | 10.333 | 13 | −160.41013 | 0.023 | 0.0025 |
| VASP | r2scan+rvv10 (spin) | 600 | Ru4O8 | 10.324 | 13 | −160.40812 | −0.027 | 0.0008 |
| VASP | r2scan+rvv10 (spin) | 600 | Ru2O4 | 10.422 | 24 | −80.24957 | 0.023 | 0.0257 |
| VASP | r2scan+rvv10 (spin) | 600 | Ru2O4 | 10.422 | 84 | −80.25477 | −0.007 | 0.0274 |
| VASP | r2scan+rvv10 (spin) | 500 | Ga3P3O12 | 12.837 | 7 | −170.63745 |  | 0.0996 |
| VASP | r2scan+rvv10 | 600 | Ga3P3O12 | 12.415 | 7 | −170.71620 | −0.030 | 0.0387 |
| VASP | r2scan+rvv10 | 600 | Ga3P3O12 | 12.415 | 17 | −170.71619 | −0.077 | 0.0384 |
| VASP | r2scan+rvv10 | 600 | S1H2 | 650.000 | 1 | −14.82476 | −0.001 | 0.0001 |
| VASP | r2scan+rvv10 | 600 | O1H2 | 650.000 | 1 | −15.06425 | −0.002 | 0.0013 |
| VASP | r2scan+rvv10 | 600 | O1H2 | 650.000 | 1 | −15.06427 | −0.002 | 0.0012 |
| VASP | r2scan+rvv10 (spin) | 500 | Ru4S8 | 14.992 | 6 | −170.88423 |  | 0.0163 |
| VASP | r2scan+rvv10 | 600 | Ru4S8 | 14.782 | 6 | −170.96520 | −0.004 | 0.0022 |
| VASP | r2scan+rvv10 | 600 | Ru4S8 | 14.782 | 15 | −170.97122 | −0.030 | 0.0018 |
| VASP | r2scan+rvv10 | 600 | Ru4S8 | 14.782 | 12 | −170.97132 | −0.029 | 0.0016 |
